# HSE06 under pressure for S2: Ca2Hf3Se8S24

Its self-consistent runs, the preliminary ones and those for corrections included. Energies and band edges depend on the cutoff and k-points, and different programs and functionals share no zero. A gap that is reported also takes in k-points off these meshes
| Program | Functional | Cutoff (eV) | Cell | Å³/atom | k-points | Energy (eV) | Band edges on its mesh (eV) | Pressure (GPa) | Largest force (eV/Å) |
| --- | --- | --- | --- | --- | --- | --- | --- | --- | --- |
| Our DFT code | r2scan+rvv10 | 500 | Ca2Hf3Se8S24 | 25.094 | 26 | −116395.49727 | 5.4652 6.8844 | 0.014 | 0.0021 |
| Our DFT code | r2scan+rvv10 | 500 | Ca2Hf3Se8S24 | 25.347 | 26 | −116395.48967 | 5.3487 6.7779 | −0.140 | 0.0014 |
| Our DFT code | r2scan+rvv10 | 500 | Ca2Hf3Se8S24 | 25.347 | 26 | −116395.48725 | 5.3452 6.7931 | −0.144 | 0.0016 |
| Our DFT code | r2scan+rvv10 | 500 | Ca2Hf3Se8S24 | 25.347 | 26 | −116395.49055 | 5.3584 6.7774 | −0.151 | 0.0017 |
| Our DFT code | r2scan+rvv10 | 500 | Ca2Hf3Se8S24 | 25.094 | 26 | −116395.49245 | 5.4692 6.8776 | 0.029 | 0.0019 |
| Our DFT code | r2scan+rvv10 | 500 | Ca2Hf3Se8S24 | 25.094 | 26 | −116395.49076 | 5.4608 6.8930 | 0.023 | 0.0018 |
| Our DFT code | r2scan+rvv10 | 500 | Ca2Hf3Se8S24 | 25.094 | 26 | −116395.49206 | 5.4678 6.8885 | 0.019 | 0.0011 |
| Our DFT code | r2scan+rvv10 | 500 | Ca2Hf3Se8S24 | 24.597 | 26 | −116395.47596 | 5.7026 7.0926 | 0.372 | 0.0014 |
| Our DFT code | r2scan+rvv10 | 500 | Ca2Hf3Se8S24 | 25.601 | 26 | −116395.48013 | 5.2354 6.6817 | −0.293 | 0.0019 |
| Our DFT code | r2scan+rvv10 | 500 | Ca2Hf3Se8S24 | 24.597 | 26 | −116395.47600 | 5.7026 7.0928 | 0.371 | 0.0014 |
| Our DFT code | r2scan+rvv10 | 500 | Ca2Hf3Se8S24 | 25.601 | 26 | −116395.48010 | 5.2354 6.6817 | −0.293 | 0.0016 |
| Our DFT code | hse06 | 500 | Ca2Hf3Se8S24 | 25.094 | 3 | −116245.49024 | 5.1214 7.2681 |  |  |
| Our DFT code | r2scan+rvv10 | 500 | Ca2Hf3Se8S24 | 24.597 | 7 | −116395.47597 | 5.7046 7.1219 |  |  |
| Our DFT code | r2scan+rvv10 | 500 | Ca2Hf3Se8S24 | 25.094 | 7 | −116395.49733 | 5.4663 6.9106 |  |  |
| Our DFT code | r2scan+rvv10 | 500 | Ca2Hf3Se8S24 | 25.601 | 7 | −116395.48020 | 5.2335 6.7048 |  |  |
| Our DFT code | hse06 | 500 | Ca2Hf3Se8S24 | 24.597 | 3 | −116245.30478 | 5.3623 7.4753 |  |  |
| Our DFT code | hse06 | 500 | Ca2Hf3Se8S24 | 25.094 | 3 | −116245.49068 | 5.1229 7.2687 |  |  |
| Our DFT code | hse06 | 500 | Ca2Hf3Se8S24 | 25.601 | 3 | −116245.64019 | 4.8892 7.0674 |  |  |
